# Powder patterns and thermal motion: NaZn2AsSe, polymorph F2-1

DFT here is VASP in r²SCAN+rVV10.

The nominal charges in NaZn2AsSe are Na +1, Zn +2, As -3 and Se -2.

Conventional cell of polymorph F2-1 at 300 K, from DFT's static cell and the learned potential's expansion by zero-point and thermal motion together
| Space group | a (Å) | b | c | α (°) | β | γ |
| --- | --- | --- | --- | --- | --- | --- |
| Cm | 7.121 | 4.111 | 44.081 | 90.0 | 93.1 | 90.0 |

Its highest X-ray peaks from 2θ = 3.1° to 70°, simulated for a wavelength of 1.5406 Å and lines 0.12° wide, each given by the reflection that adds the most at its top, and how far the learned potential's own cell would shift that
| h k l | d (Å) | 2θ (°) | Peak's height (highest = 100) | Shift in 2θ (°) |
| --- | --- | --- | --- | --- |
| 0 0 6 | 7.336 | 12.05 | 46 | −0.09 |
| 0 0 12 | 3.668 | 24.24 | 44 | −0.18 |
| 1 1 0 | 3.559 | 25.00 | 65 | −0.05 |
| 1 1 6 | 3.169 | 28.13 | 42 | −0.09 |
| 1 1 12 | 2.521 | 35.58 | 46 | −0.17 |
| 3 1 −1 | 2.056 | 44.01 | 100 | −0.10 |

Mean square displacements in F2-1 at 300 K, in the learned potential (Å²)
| Na | Zn | As | Se |
| --- | --- | --- | --- |
| 0.0218 | 0.0167 | 0.0104 | 0.0115 |

Limits and warnings
Texture, absorption, anomalous scattering and diffuse scattering are left out.
In F2-1 46% of the rms force at 600 K isn't harmonic, so its values at that temperature and above are rough.
No separate long-range electric term is added to the phonons, so the splitting of longitudinal from transverse optical modes is missing at Γ and rough near it.
